# Thermal expansion and heat capacity: Ga2Sb5F21, polymorph S6

The nominal charges in Ga2Sb5F21 are Ga +3, Sb +3 and F -1.

Thermal expansion and heat capacity of polymorph S6, from harmonic phonons in the learned potential
| At 300 K | Value | Error bar | The bar covers |
| --- | --- | --- | --- |
| Volume expansion, first order (10⁻⁶/K) | 78.3 | ±3.9 | supercell, mesh and strain; the two theories |
| Volume expansion, quasi-harmonic over volume (10⁻⁶/K) | 82.2 | ±3.9 | the two theories; the fit's range |
| Grüneisen parameter, αBV/Cv | 0.84 | ±0.04 | supercell, mesh and strain; the two theories |
| Cp (J/(K mol of atoms)) | 21.48 | ±0.04 | supercell, mesh and strain; the expansion's bar |
| Vibrational entropy (J/(K mol of atoms)) | 27.13 | ±0.01 | supercell, mesh and strain |
| Static bulk modulus (GPa) | 25.7 | ±0.1 | supercell, mesh and strain |
| Bulk modulus, quasi-harmonic over volume (GPa) | 23.2 | ±0.1 | the fit's range |
| Cp (J/(g K)) | 0.524 | ±0.001 | supercell, mesh and strain; the expansion's bar |
| Debye temperature of the hot limit, from the mean square frequency (K) | 599 | not calculated | nothing |

Linear expansion of S6 at 300 K, to first order (10⁻⁶/K)
| Run | Along a | Along b | Along c | Least principal value | Middle | Greatest |
| --- | --- | --- | --- | --- | --- | --- |
| Main | 8.5 | 22.6 | 37.7 | 4.7 | 35.5 | 38.2 |
| Repeated with other settings | 9.6 | 22.7 | 37.5 | 6.0 | 34.0 | 38.6 |

Against temperature
| T (K) | Volume expansion, first order (10⁻⁶/K) | Volume expansion, quasi-harmonic over volume (10⁻⁶/K) | Cp, first order (J/(g K)) | Bulk modulus, quasi-harmonic over volume (GPa) |
| --- | --- | --- | --- | --- |
| 100 | 57.8 | 59.1 | 0.279 | 24.7 |
| 200 | 73.8 | 76.4 | 0.446 | 23.9 |
| 300 | 78.3 | 82.2 | 0.524 | 23.2 |
| 400 | 80.1 | 85.1 | 0.564 | 22.4 |
| 600 | 81.4 | 88.3 | 0.603 | 21.1 |

Sources of the error bar on the first-order volume expansion of S6, added in quadrature
| Source | Arithmetic | Change (10⁻⁶/K) |
| --- | --- | --- |
| supercell, mesh and strain | 78.70 − 78.32 | 0.38 |
| the two theories | 82.22 − 78.32 | 3.90 |

Limits and warnings
No bar covers anharmonicity beyond the quasi-harmonic level or the functional's error.
With the force constants interpolated between the supercell's own wave vectors, S6 has imaginary modes down to 0.29i THz, which are left out of any sum that meets them. At q = (−1/21, 2/21, 2/21) in the conventional cell's reciprocal axes, interpolation gives 0.29i THz, and a supercell that holds that wave vector gives 0.20 THz. So that mode is an artefact of the interpolation.
In S6 43% of the rms force at 600 K isn't harmonic, so its values at that temperature and above are rough.
No separate long-range electric term is added to the phonons, so the splitting of longitudinal from transverse optical modes is missing at Γ and rough near it.
Values above room temperature assume that the phase survives.

Wall time and hardware
The relaxation and the phonons at rest, under strain and at each volume, with their tests, in the learned potential, for S6 (56 atoms in the cell): 176 s on one H100 and 20 CPU cores, both shared with up to five other calculations.
